# A comparison of methods: Cs6KTlZn6Au4Cl24 (part 2 of 2)

The nominal charges in Cs6KTlZn6Au4Cl24 are Cs +1, K +1, Tl +1, Zn +2, Au +1 and Cl -1.

VASP's OUTCAR for CsAuCl4, relaxed in r2SCAN+D3(BJ)
  FREE ENERGIE OF THE ION-ELECTRON SYSTEM (eV)
  ---------------------------------------------------
  free  energy   TOTEN  =      -216.48739217 eV
  energy  without entropy=     -216.48739217  energy(sigma->0) =     -216.48739217
 Edisp (eV)   -1.17623
  in kB      -0.48863    -0.17711    -0.17825     0.00000     0.00000     0.05418
  external pressure =       -0.28 kB  Pullay stress =        0.00 kB
 VOLUME and BASIS-vectors are now :
 -----------------------------------------------------------------------------
  energy-cutoff  :      600.00
  volume of cell :      369.38
      direct lattice vectors                 reciprocal lattice vectors
     0.000000000 -6.208590530  0.000000000    -0.074642413 -0.161067153 -0.025068638
    -6.679962350  3.104295265 -0.055507236    -0.149284826 -0.000000000 -0.050137275
     2.982889842  0.000000000 -8.881619275     0.000932982 -0.000000000 -0.112278740
  length of vectors
     6.208590530  7.366249191  9.369140450     0.179283446  0.157479223  0.112282616

VASP's OUTCAR for CsAuCl4, relaxed in r2SCAN+D4
  FREE ENERGIE OF THE ION-ELECTRON SYSTEM (eV)
  ---------------------------------------------------
  free  energy   TOTEN  =      -216.17548914 eV
  energy  without entropy=     -216.17548914  energy(sigma->0) =     -216.17548914
  Edisp (eV):   -0.84996
  in kB      -0.03647     0.03215     0.10500     0.00000     0.00000     0.00880
  external pressure =        0.03 kB  Pullay stress =        0.00 kB
 VOLUME and BASIS-vectors are now :
 -----------------------------------------------------------------------------
  energy-cutoff  :      600.00
  volume of cell :      374.30
      direct lattice vectors                 reciprocal lattice vectors
     0.000000000 -6.231970395  0.000000000    -0.074501457 -0.160462893 -0.024550630
    -6.684099869  3.115985197 -0.082475246    -0.149002915 -0.000000000 -0.049101260
     2.949114264  0.000000000 -8.949395982     0.001373171 -0.000000000 -0.111286881
  length of vectors
     6.231970395  7.375185217  9.422789576     0.178610024  0.156884678  0.111295352

VASP's OUTCAR for Cs3Tl2Cl9, relaxed in r2SCAN+D3(BJ)
  FREE ENERGIE OF THE ION-ELECTRON SYSTEM (eV)
  ---------------------------------------------------
  free  energy   TOTEN  =      -527.68884520 eV
  energy  without entropy=     -527.68884520  energy(sigma->0) =     -527.68884520
 Edisp (eV)   -2.73299
  in kB      -0.24525    -0.24525    -0.23990     0.00000     0.00000    -0.00000
  external pressure =       -0.24 kB  Pullay stress =        0.00 kB
 VOLUME and BASIS-vectors are now :
 -----------------------------------------------------------------------------
  energy-cutoff  :      600.00
  volume of cell :      863.87
      direct lattice vectors                 reciprocal lattice vectors
     6.405216151  3.698053269  6.078440125     0.078061378  0.045068758  0.054838631
    -6.405216151  3.698053269  6.078440125    -0.078061378  0.045068758  0.054838631
     0.000000000 -7.396106537  6.078440125     0.000000000 -0.090137515  0.054838631
  length of vectors
     9.573391576  9.573391576  9.573391576     0.105508517  0.105508517  0.105508517

VASP's OUTCAR for Cs3Tl2Cl9, relaxed in r2SCAN+D4
  FREE ENERGIE OF THE ION-ELECTRON SYSTEM (eV)
  ---------------------------------------------------
  free  energy   TOTEN  =      -526.84172542 eV
  energy  without entropy=     -526.84172542  energy(sigma->0) =     -526.84172542
  Edisp (eV):   -1.86243
  in kB      -0.14253    -0.14253    -0.08624     0.00000     0.00000    -0.00000
  external pressure =       -0.12 kB  Pullay stress =        0.00 kB
 VOLUME and BASIS-vectors are now :
 -----------------------------------------------------------------------------
  energy-cutoff  :      600.00
  volume of cell :      872.49
      direct lattice vectors                 reciprocal lattice vectors
     6.423927309  3.708856161  6.103327911     0.077834007  0.044937485  0.054615013
    -6.423927309  3.708856161  6.103327911    -0.077834007  0.044937485  0.054615013
     0.000000000 -7.417712322  6.103327911    -0.000000000 -0.089874969  0.054615013
  length of vectors
     9.605887136  9.605887136  9.605887136     0.105168007  0.105168007  0.105168007

VASP's OUTCAR for Cs2ZnCl4, relaxed in r2SCAN+D3(BJ)
  FREE ENERGIE OF THE ION-ELECTRON SYSTEM (eV)
  ---------------------------------------------------
  free  energy   TOTEN  =      -403.64807358 eV
  energy  without entropy=     -403.64807358  energy(sigma->0) =     -403.64807358
 Edisp (eV)   -2.52696
  in kB      -0.42114    -0.87068    -0.42407     0.00000     0.00000     0.00000
  external pressure =       -0.57 kB  Pullay stress =        0.00 kB
 VOLUME and BASIS-vectors are now :
 -----------------------------------------------------------------------------
  energy-cutoff  :      600.00
  volume of cell :      913.20
      direct lattice vectors                 reciprocal lattice vectors
     0.000000000 -7.319589952  0.000000000    -0.000000000 -0.136619675 -0.000000000
    -9.764905812  0.000000000  0.000000000    -0.102407542 -0.000000000 -0.000000000
     0.000000000  0.000000000-12.776411794    -0.000000000 -0.000000000 -0.078269237
  length of vectors
     7.319589952  9.764905812 12.776411794     0.136619675  0.102407542  0.078269237

VASP's OUTCAR for Cs2ZnCl4, relaxed in r2SCAN+D4
  FREE ENERGIE OF THE ION-ELECTRON SYSTEM (eV)
  ---------------------------------------------------
  free  energy   TOTEN  =      -402.70826603 eV
  energy  without entropy=     -402.70826603  energy(sigma->0) =     -402.70826603
  Edisp (eV):   -1.56429
  in kB      -0.32782    -0.65913    -0.28064     0.00000     0.00000     0.00000
  external pressure =       -0.42 kB  Pullay stress =        0.00 kB
 VOLUME and BASIS-vectors are now :
 -----------------------------------------------------------------------------
  energy-cutoff  :      600.00
  volume of cell :      923.73
      direct lattice vectors                 reciprocal lattice vectors
     0.000000000 -7.346607898  0.000000000     0.000000000 -0.136117241  0.000000000
    -9.794269536  0.000000000  0.000000000    -0.102100519  0.000000000  0.000000000
     0.000000000  0.000000000-12.837623213     0.000000000  0.000000000 -0.077896039
  length of vectors
     7.346607898  9.794269536 12.837623213     0.136117241  0.102100519  0.077896039

VASP's OUTCAR for K2ZnCl4, relaxed in r2SCAN+D3(BJ)
  FREE ENERGIE OF THE ION-ELECTRON SYSTEM (eV)
  ---------------------------------------------------
  free  energy   TOTEN  =      -768.45904736 eV
  energy  without entropy=     -768.45904736  energy(sigma->0) =     -768.45904736
 Edisp (eV)   -8.08782
  in kB      -0.18520    -0.25449    -0.29190     0.00000     0.00000     0.00000
  external pressure =       -0.24 kB  Pullay stress =        0.00 kB
 VOLUME and BASIS-vectors are now :
 -----------------------------------------------------------------------------
  energy-cutoff  :      600.00
  volume of cell :     2307.98
      direct lattice vectors                 reciprocal lattice vectors
     0.000000000  0.000000000 -7.141579544     0.000000000  0.000000000 -0.140025045
     0.000000000-12.218085945  0.000000000     0.000000000 -0.081845880  0.000000000
   -26.450587163  0.000000000  0.000000000    -0.037806344  0.000000000  0.000000000
  length of vectors
     7.141579544 12.218085945 26.450587163     0.140025045  0.081845880  0.037806344

VASP's OUTCAR for K2ZnCl4, relaxed in r2SCAN+D4
  FREE ENERGIE OF THE ION-ELECTRON SYSTEM (eV)
  ---------------------------------------------------
  free  energy   TOTEN  =      -765.08939458 eV
  energy  without entropy=     -765.08939458  energy(sigma->0) =     -765.08939458
  Edisp (eV):   -4.63408
  in kB      -0.94255    -0.76637    -0.79637     0.00000     0.00000     0.00000
  external pressure =       -0.84 kB  Pullay stress =        0.00 kB
 VOLUME and BASIS-vectors are now :
 -----------------------------------------------------------------------------
  energy-cutoff  :      600.00
  volume of cell :     2339.35
      direct lattice vectors                 reciprocal lattice vectors
     0.000000000  0.000000000 -7.178799862     0.000000000  0.000000000 -0.139299050
     0.000000000-12.279138115  0.000000000     0.000000000 -0.081438941  0.000000000
   -26.538472967  0.000000000  0.000000000    -0.037681143  0.000000000  0.000000000
  length of vectors
     7.178799862 12.279138115 26.538472967     0.139299050  0.081438941  0.037681143

VASP's OUTCAR for ZnCl2, relaxed in r2SCAN+D3(BJ)
  FREE ENERGIE OF THE ION-ELECTRON SYSTEM (eV)
  ---------------------------------------------------
  free  energy   TOTEN  =       -50.76463766 eV
  energy  without entropy=      -50.76463766  energy(sigma->0) =      -50.76463766
 Edisp (eV)   -0.60302
  in kB      -0.43093    -0.43093    -0.20804     0.00000     0.00000     0.00000
  external pressure =       -0.36 kB  Pullay stress =        0.00 kB
 VOLUME and BASIS-vectors are now :
 -----------------------------------------------------------------------------
  energy-cutoff  :      600.00
  volume of cell :      142.77
      direct lattice vectors                 reciprocal lattice vectors
     3.668452021  0.000000000  0.000000000     0.272594542  0.000000000  0.000000000
     0.000000000  3.668452021  0.000000000     0.000000000  0.272594542  0.000000000
     0.000000000  0.000000000 10.609279091     0.000000000  0.000000000  0.094257111
  length of vectors
     3.668452021  3.668452021 10.609279091     0.272594542  0.272594542  0.094257111

VASP's OUTCAR for ZnCl2, relaxed in r2SCAN+D4
  FREE ENERGIE OF THE ION-ELECTRON SYSTEM (eV)
  ---------------------------------------------------
  free  energy   TOTEN  =       -50.65192208 eV
  energy  without entropy=      -50.65192208  energy(sigma->0) =      -50.65192208
  Edisp (eV):   -0.48516
  in kB      -0.47604    -0.47604    -0.22869     0.00000     0.00000    -0.00000
  external pressure =       -0.39 kB  Pullay stress =        0.00 kB
 VOLUME and BASIS-vectors are now :
 -----------------------------------------------------------------------------
  energy-cutoff  :      600.00
  volume of cell :      144.10
      direct lattice vectors                 reciprocal lattice vectors
     3.672881704  0.000000000  0.000000000     0.272265779  0.000000000  0.000000000
     0.000000000  3.672881704  0.000000000     0.000000000  0.272265779  0.000000000
     0.000000000  0.000000000 10.681757219     0.000000000  0.000000000  0.093617556
  length of vectors
     3.672881704  3.672881704 10.681757219     0.272265779  0.272265779  0.093617556

VASP's OUTCAR for Au, relaxed in r2SCAN+D3(BJ)
  FREE ENERGIE OF THE ION-ELECTRON SYSTEM (eV)
  ---------------------------------------------------
  free  energy   TOTEN  =       -50.19989119 eV
  energy  without entropy=      -50.19871727  energy(sigma->0) =      -50.19930423
 Edisp (eV)   -0.31224
  in kB      -0.07804    -0.07804    -0.07804    -0.00000     0.00000     0.00000
  external pressure =       -0.08 kB  Pullay stress =        0.00 kB
 VOLUME and BASIS-vectors are now :
 -----------------------------------------------------------------------------
  energy-cutoff  :      600.00
  volume of cell :       17.21
      direct lattice vectors                 reciprocal lattice vectors
    -0.000000000  2.049186701  2.049186701    -0.243999241  0.243999241  0.243999241
     2.049186701 -0.000000000  2.049186701     0.243999241 -0.243999241  0.243999241
     2.049186701  2.049186701  0.000000000     0.243999241  0.243999241 -0.243999241
  length of vectors
     2.897987624  2.897987624  2.897987624     0.422619083  0.422619083  0.422619083

VASP's OUTCAR for Au, relaxed in r2SCAN+D4
  FREE ENERGIE OF THE ION-ELECTRON SYSTEM (eV)
  ---------------------------------------------------
  free  energy   TOTEN  =       -50.11565614 eV
  energy  without entropy=      -50.11439979  energy(sigma->0) =      -50.11502796
  Edisp (eV):   -0.22614
  in kB       0.05294     0.05294     0.05294     0.00000    -0.00000    -0.00000
  external pressure =        0.05 kB  Pullay stress =        0.00 kB
 VOLUME and BASIS-vectors are now :
 -----------------------------------------------------------------------------
  energy-cutoff  :      600.00
  volume of cell :       17.33
      direct lattice vectors                 reciprocal lattice vectors
    -0.000000000  2.053955274  2.053955274    -0.243432759  0.243432759  0.243432759
     2.053955274 -0.000000000  2.053955274     0.243432759 -0.243432759  0.243432759
     2.053955274  2.053955274  0.000000000     0.243432759  0.243432759 -0.243432759
  length of vectors
     2.904731405  2.904731405  2.904731405     0.421637907  0.421637907  0.421637907

VASP's OUTCAR for Au, relaxed in r2SCAN+rVV10
  FREE ENERGIE OF THE ION-ELECTRON SYSTEM (eV)
  ---------------------------------------------------
  free  energy   TOTEN  =       -49.42732937 eV
  energy  without entropy=      -49.42616346  energy(sigma->0) =      -49.42674642
  in kB      -0.28777    -0.28777    -0.28777    -0.00000    -0.00000     0.00000
  external pressure =       -0.29 kB  Pullay stress =        0.00 kB
 VOLUME and BASIS-vectors are now :
 -----------------------------------------------------------------------------
  energy-cutoff  :      600.00
  volume of cell :       17.27
      direct lattice vectors                 reciprocal lattice vectors
    -0.000000000  2.051378675  2.051378675    -0.243738519  0.243738519  0.243738519
     2.051378675  0.000000000  2.051378675     0.243738519 -0.243738519  0.243738519
     2.051378675  2.051378675  0.000000000     0.243738519  0.243738519 -0.243738519
  length of vectors
     2.901087544  2.901087544  2.901087544     0.422167498  0.422167498  0.422167498

VASP's OUTCAR for CsZnCl3, relaxed in r2SCAN+D3(BJ)
  FREE ENERGIE OF THE ION-ELECTRON SYSTEM (eV)
  ---------------------------------------------------
  free  energy   TOTEN  =      -126.28359877 eV
  energy  without entropy=     -126.28359877  energy(sigma->0) =     -126.28359877
 Edisp (eV)   -0.91892
  in kB      -0.34831    -0.40855    -0.43417     0.00000     0.00000     0.00523
  external pressure =       -0.40 kB  Pullay stress =        0.00 kB
 VOLUME and BASIS-vectors are now :
 -----------------------------------------------------------------------------
  energy-cutoff  :      600.00
  volume of cell :      304.20
      direct lattice vectors                 reciprocal lattice vectors
    -0.064388974  0.000000000  5.477205662    -0.000143531 -0.000000000  0.182573162
     5.710170378 -4.863096936  0.004489099     0.087562252 -0.102815142  0.001029365
     5.710170378  4.863096936  0.004489099     0.087562252  0.102815142  0.001029365
  length of vectors
     5.477584121  7.500385171  7.500385171     0.182573219  0.135052438  0.135052438

VASP's OUTCAR for CsZnCl3, relaxed in r2SCAN+D4
  FREE ENERGIE OF THE ION-ELECTRON SYSTEM (eV)
  ---------------------------------------------------
  free  energy   TOTEN  =      -125.98859365 eV
  energy  without entropy=     -125.98859365  energy(sigma->0) =     -125.98859365
  Edisp (eV):   -0.61082
  in kB      -1.04551    -1.00863    -0.97430     0.00000     0.00000    -0.00393
  external pressure =       -1.01 kB  Pullay stress =        0.00 kB
 VOLUME and BASIS-vectors are now :
 -----------------------------------------------------------------------------
  energy-cutoff  :      600.00
  volume of cell :      309.71
      direct lattice vectors                 reciprocal lattice vectors
    -0.058572404  0.000000000  5.500179005    -0.000357183 -0.000000000  0.181808461
     5.778530777 -4.872203254  0.011352583     0.086525374 -0.102622976  0.000921424
     5.778530777  4.872203254  0.011352583     0.086525374  0.102622976  0.000921424
  length of vectors
     5.500490870  7.558433129  7.558433129     0.181808812  0.134234738  0.134234738

VASP's OUTCAR for CsZnCl3, relaxed in r2SCAN+rVV10
  FREE ENERGIE OF THE ION-ELECTRON SYSTEM (eV)
  ---------------------------------------------------
  free  energy   TOTEN  =      -122.3187828284 eV
  energy  without entropy=     -122.3187828284  energy(sigma->0) =     -122.31878283
  in kB       -0.7659708     -0.7663874     -0.5868717      0.0000000     -0.0000000     -0.0193138
  external PRESSURE =      -0.7064100 kB  Pullay stress =       0.0000000 kB
 VOLUME and BASIS-vectors are now :
 -----------------------------------------------------------------------------
  energy-cutoff  :      600.00
  volume of cell :      299.32
      direct lattice vectors                 reciprocal lattice vectors
    -0.062664017  0.000000000  5.460657715     0.000177117 -0.000000000  0.183130156
     5.644888994 -4.855209950 -0.005459532     0.088576684 -0.102982158  0.001016466
     5.644888994  4.855209950 -0.005459532     0.088576684  0.102982158  0.001016466
  length of vectors
     5.461017255  7.445660831  7.445660831     0.183130242  0.135838828  0.135838828

VASP's OUTCAR for CsTlZnCl4, relaxed in r2SCAN+D3(BJ)
  FREE ENERGIE OF THE ION-ELECTRON SYSTEM (eV)
  ---------------------------------------------------
  free  energy   TOTEN  =      -250.04430085 eV
  energy  without entropy=     -250.04430085  energy(sigma->0) =     -250.04430085
 Edisp (eV)   -1.36459
  in kB      -0.20771    -0.41095    -0.39518     0.00000     0.00000    -0.01173
  external pressure =       -0.34 kB  Pullay stress =        0.00 kB
 VOLUME and BASIS-vectors are now :
 -----------------------------------------------------------------------------
  energy-cutoff  :      600.00
  volume of cell :      421.07
      direct lattice vectors                 reciprocal lattice vectors
     6.443875140  0.000000000 -0.008937802     0.155246993  0.000000000  0.043885169
     0.000000000  7.113680687  0.000000000     0.000000000  0.140574204  0.000000000
    -2.597624617  0.000000000  9.189287028     0.000150998  0.000000000  0.108865055
  length of vectors
     6.443881338  7.113680687  9.549379547     0.161330520  0.140574204  0.108865160

VASP's OUTCAR for CsTlZnCl4, relaxed in r2SCAN+D4
  FREE ENERGIE OF THE ION-ELECTRON SYSTEM (eV)
  ---------------------------------------------------
  free  energy   TOTEN  =      -249.72785257 eV
  energy  without entropy=     -249.72785257  energy(sigma->0) =     -249.72785257
  Edisp (eV):   -1.04856
  in kB      -0.11342    -0.22098    -0.10701     0.00000     0.00000    -0.03440
  external pressure =       -0.15 kB  Pullay stress =        0.00 kB
 VOLUME and BASIS-vectors are now :
 -----------------------------------------------------------------------------
  energy-cutoff  :      600.00
  volume of cell :      437.72
      direct lattice vectors                 reciprocal lattice vectors
     6.594545316  0.000000000 -0.020860445     0.151778511  0.000000000  0.043636239
     0.000000000  7.140024342  0.000000000     0.000000000  0.140055545  0.000000000
    -2.675120109  0.000000000  9.304783247     0.000340273  0.000000000  0.107569434
  length of vectors
     6.594578309  7.140024342  9.681697107     0.157926685  0.140055545  0.107569973

VASP's OUTCAR for CsTlZnCl4, relaxed in r2SCAN+rVV10
  FREE ENERGIE OF THE ION-ELECTRON SYSTEM (eV)
  ---------------------------------------------------
  free  energy   TOTEN  =      -244.1626658985 eV
  energy  without entropy=     -244.1626658985  energy(sigma->0) =     -244.16266590
  in kB       -0.2739982     -0.5087544     -0.5525594      0.0000000      0.0000000      0.0663328
  external PRESSURE =      -0.4451040 kB  Pullay stress =       0.0000000 kB
 VOLUME and BASIS-vectors are now :
 -----------------------------------------------------------------------------
  energy-cutoff  :      600.00
  volume of cell :      414.99
      direct lattice vectors                 reciprocal lattice vectors
     6.401495477  0.000000000  0.021199496     0.156066736  0.000000000  0.044316835
     0.000000000  7.078543818  0.000000000     0.000000000  0.141271994  0.000000000
    -2.598166188  0.000000000  9.149735502    -0.000361599  0.000000000  0.109190097
  length of vectors
     6.401530579  7.078543818  9.511473455     0.162236888  0.141271994  0.109190696

VASP's OUTCAR for KAuCl4, relaxed in r2SCAN+D3(BJ)
  FREE ENERGIE OF THE ION-ELECTRON SYSTEM (eV)
  ---------------------------------------------------
  free  energy   TOTEN  =      -359.22762562 eV
  energy  without entropy=     -359.22762562  energy(sigma->0) =     -359.22762562
 Edisp (eV)   -2.50386
  in kB       0.04747     0.07287     0.11016     0.00000     0.00000     0.05124
  external pressure =        0.08 kB  Pullay stress =        0.00 kB
 VOLUME and BASIS-vectors are now :
 -----------------------------------------------------------------------------
  energy-cutoff  :      600.00
  volume of cell :      649.87
      direct lattice vectors                 reciprocal lattice vectors
     0.000000000 -6.306477204  0.000000000     0.000000000 -0.158567131  0.000000000
    -8.573416514  0.000000000  0.000950051    -0.116641023  0.000000000 -0.012709721
     1.309719833  0.000000000-12.019702208    -0.000009219  0.000000000 -0.083197741
  length of vectors
     6.306477204  8.573416566 12.090848076     0.158567131  0.117331434  0.083197742

VASP's OUTCAR for KAuCl4, relaxed in r2SCAN+D4
  FREE ENERGIE OF THE ION-ELECTRON SYSTEM (eV)
  ---------------------------------------------------
  free  energy   TOTEN  =      -358.61296280 eV
  energy  without entropy=     -358.61296280  energy(sigma->0) =     -358.61296280
  Edisp (eV):   -1.83881
  in kB      -1.45400    -1.39055    -1.30984     0.00000     0.00000     0.02142
  external pressure =       -1.38 kB  Pullay stress =        0.00 kB
 VOLUME and BASIS-vectors are now :
 -----------------------------------------------------------------------------
  energy-cutoff  :      600.00
  volume of cell :      665.20
      direct lattice vectors                 reciprocal lattice vectors
     0.000000000 -6.347401584  0.000000000     0.000000000 -0.157544782  0.000000000
    -8.667539656  0.000000000  0.004048879    -0.115378915  0.000000000 -0.012676136
     1.328444697  0.000000000-12.091579457    -0.000038635  0.000000000 -0.082706426
  length of vectors
     6.347401584  8.667540602 12.164335538     0.157544782  0.116073160  0.082706435

VASP's OUTCAR for KAuCl4, relaxed in r2SCAN+rVV10
  FREE ENERGIE OF THE ION-ELECTRON SYSTEM (eV)
  ---------------------------------------------------
  free  energy   TOTEN  =      -349.7772996634 eV
  energy  without entropy=     -349.7772996634  energy(sigma->0) =     -349.77729966
  in kB       -0.4936384     -0.4060778     -0.2019599      0.0000000      0.0000000      0.1284019
  external PRESSURE =      -0.3672254 kB  Pullay stress =       0.0000000 kB
 VOLUME and BASIS-vectors are now :
 -----------------------------------------------------------------------------
  energy-cutoff  :      600.00
  volume of cell :      644.45
      direct lattice vectors                 reciprocal lattice vectors
     0.000000000 -6.297949694  0.000000000     0.000000000 -0.158781834  0.000000000
    -8.527276225  0.000000000  0.012899784    -0.117289711  0.000000000 -0.012540075
     1.283188095  0.000000000-12.001902780    -0.000126064  0.000000000 -0.083333600
  length of vectors
     6.297949694  8.527285982 12.070304140     0.158781834  0.117958170  0.083333695

VASP's OUTCAR for Cl2 gas, relaxed in r2SCAN+D3(BJ)
  FREE ENERGIE OF THE ION-ELECTRON SYSTEM (eV)
  ---------------------------------------------------
  free  energy   TOTEN  =       -12.08187564 eV
  energy  without entropy=      -12.08187564  energy(sigma->0) =      -12.08187564
 Edisp (eV)   -0.00716
  in kB      -0.02154    -0.02442    -0.03012    -0.00036    -0.00415    -0.00034
  external pressure =       -0.03 kB  Pullay stress =        0.00 kB
 VOLUME and BASIS-vectors are now :
 -----------------------------------------------------------------------------
  energy-cutoff  :      600.00
  volume of cell :     1809.25
      direct lattice vectors                 reciprocal lattice vectors
    11.042040000 -0.000000000  0.000000000     0.090562976 -0.000000000 -0.000000000
     0.000000000 12.307300000 -0.000000000     0.000000000  0.081252590 -0.000000000
     0.000000000  0.000000000 13.313300000     0.000000000  0.000000000  0.075112857
  length of vectors
    11.042040000 12.307300000 13.313300000     0.090562976  0.081252590  0.075112857

VASP's OUTCAR for Cl2 gas, relaxed in r2SCAN+D4
  FREE ENERGIE OF THE ION-ELECTRON SYSTEM (eV)
  ---------------------------------------------------
  free  energy   TOTEN  =       -12.08106553 eV
  energy  without entropy=      -12.08106553  energy(sigma->0) =      -12.08106553
  Edisp (eV):   -0.00635
  in kB      -0.02148    -0.02440    -0.03015    -0.00036    -0.00411    -0.00034
  external pressure =       -0.03 kB  Pullay stress =        0.00 kB
 VOLUME and BASIS-vectors are now :
 -----------------------------------------------------------------------------
  energy-cutoff  :      600.00
  volume of cell :     1809.25
      direct lattice vectors                 reciprocal lattice vectors
    11.042040000  0.000000000  0.000000000     0.090562976 -0.000000000 -0.000000000
     0.000000000 12.307300000  0.000000000     0.000000000  0.081252590 -0.000000000
     0.000000000  0.000000000 13.313300000     0.000000000  0.000000000  0.075112857
  length of vectors
    11.042040000 12.307300000 13.313300000     0.090562976  0.081252590  0.075112857

VASP's OUTCAR for Cl2 gas, relaxed in r2SCAN+rVV10
  FREE ENERGIE OF THE ION-ELECTRON SYSTEM (eV)
  ---------------------------------------------------
  free  energy   TOTEN  =       -11.4482615409 eV
  energy  without entropy=      -11.4482615409  energy(sigma->0) =      -11.44826154
  in kB       -0.0217731     -0.0274527     -0.0383409     -0.0004803     -0.0088237     -0.0005438
  external PRESSURE =      -0.0291889 kB  Pullay stress =       0.0000000 kB
 VOLUME and BASIS-vectors are now :
 -----------------------------------------------------------------------------
  energy-cutoff  :      600.00
  volume of cell :     1809.25
      direct lattice vectors                 reciprocal lattice vectors
    11.042040000  0.000000000  0.000000000     0.090562976 -0.000000000 -0.000000000
     0.000000000 12.307300000 -0.000000000     0.000000000  0.081252590  0.000000000
     0.000000000 -0.000000000 13.313300000     0.000000000  0.000000000  0.075112857
  length of vectors
    11.042040000 12.307300000 13.313300000     0.090562976  0.081252590  0.075112857
